# A search for the whole electrode reaction for F3-1: YbVPSe2NO13

Its self-consistent runs, the preliminary ones and those for corrections included. Energies and band edges depend on the cutoff and k-points, and different programs and functionals share no zero
| Program | Functional | Cutoff (eV) | Cell | Å³/atom | k-points | Energy (eV) | Pressure (GPa) | Largest force (eV/Å) |
| --- | --- | --- | --- | --- | --- | --- | --- | --- |
| VASP | r2scan+rvv10 (spin) | 500 | Se8O16 | 15.414 | 7 | −223.52324 |  | 0.1769 |
| VASP | r2scan+rvv10 | 600 | Se8O16 | 14.462 | 5 | −223.63395 | 0.028 | 0.0123 |
| VASP | r2scan+rvv10 | 600 | Se8O16 | 14.462 | 12 | −223.63981 | 0.015 | 0.0177 |
| VASP | r2scan+rvv10 (spin) | 500 | V4N12O40 | 12.907 | 5 | −446.52549 |  | 1.1079 |
| VASP | r2scan+rvv10 | 600 | V4N12O40 | 12.231 | 4 | −447.01261 | −0.074 | 0.0337 |
| VASP | r2scan+rvv10 | 600 | V4N12O40 | 12.231 | 15 | −447.01324 | −0.182 | 0.0351 |
| VASP | r2scan+rvv10 (spin) | 500 | Yb2P2O8 | 11.433 | 9 | −170.47755 |  | 0.0409 |
| VASP | r2scan+rvv10 (spin) | 600 | Yb2P2O8 | 11.539 | 13 | −170.53058 | −0.226 | 0.0017 |
| VASP | r2scan+rvv10 | 500 | Yb2P2O8 | 11.539 | 18 | −169.64162 |  | 0.0895 |
| VASP | r2scan+rvv10 (spin) | 500 | Yb2P2O8 | 11.539 | 18 | −170.47937 |  | 0.0200 |
| VASP | r2scan+rvv10 (spin) | 500 | Yb2P2O8 | 11.539 | 18 | −170.44489 |  | 0.0644 |
| VASP | r2scan+rvv10 (spin) | 500 | Yb4P4O16 | 11.539 | 23 | −341.92219 |  | 0.1744 |
| VASP | r2scan+rvv10 (spin) | 500 | Yb2P2O8 | 11.539 | 22 | −170.45830 |  | 0.0554 |
| VASP | r2scan+rvv10 (spin) | 500 | Yb4P4O16 | 11.539 | 18 | −341.31898 |  | 0.2197 |
| VASP | r2scan+rvv10 (spin) | 500 | Yb2P2O8 | 11.539 | 17 | −170.45921 |  | 0.0581 |
| VASP | r2scan+rvv10 (spin) | 500 | Yb4P4O16 | 11.539 | 23 | −341.33328 |  | 0.2199 |
| VASP | r2scan+rvv10 (spin) | 500 | Yb2P2O8 | 11.537 | 18 | −170.88971 |  | 0.8649 |
| VASP | r2scan+rvv10 (spin) | 500 | Yb2P2O8 | 11.539 | 13 | −170.47955 |  | 0.0193 |
| VASP | r2scan+rvv10 (spin) | 500 | Yb2P2O8 | 11.537 | 18 | −170.61667 |  | 0.1319 |
| VASP | r2scan+rvv10 (spin) | 500 | Yb2P2O8 | 11.537 | 18 | −170.62223 |  | 1.0166 |
| VASP | r2scan+rvv10 (spin) | 500 | Yb2P2O8 | 11.537 | 18 | −170.96062 |  | 0.1716 |
| VASP | r2scan+rvv10 (spin) | 600 | Yb2P2O8 | 11.454 | 11 | −170.73038 | 0.022 | 0.0114 |
| VASP | r2scan+rvv10 (spin) | 600 | Yb2P2O8 | 11.454 | 30 | −170.73061 | 0.032 | 0.0116 |
| VASP | r2scan+rvv10 (spin) | 500 | Yb2P2O8 | 11.454 | 18 | −170.92429 |  | 0.4986 |
| VASP | r2scan+rvv10 (spin) | 500 | Yb2P2O8 | 11.454 | 18 | −170.67886 |  | 0.0282 |
| VASP | r2scan+rvv10 (spin) | 500 | Yb4P4O16 | 11.454 | 12 | −341.35345 |  | 0.0280 |
| VASP | r2scan+rvv10 (spin) | 500 | Yb2P2O8 | 11.454 | 17 | −170.68094 |  | 0.0262 |
| VASP | r2scan+rvv10 (spin) | 500 | Yb4P4O16 | 11.454 | 14 | −341.91514 |  | 0.2074 |
| VASP | r2scan+rvv10 (spin) | 600 | Yb4P4O16 | 11.451 | 8 | −342.03064 | 0.131 | 0.0205 |
| VASP | r2scan+rvv10 (spin) | 500 | V8Se8O36 | 13.667 | 5 | −536.33829 |  | 0.9988 |
| VASP | r2scan+rvv10 | 600 | V8Se8O36 | 12.947 | 4 | −536.77499 | 0.012 | 0.0048 |
| VASP | r2scan+rvv10 | 600 | V8Se8O36 | 12.947 | 14 | −536.77583 | 0.014 | 0.0055 |
| VASP | r2scan+rvv10 (spin) | 500 | Li2O1 | 7.961 | 16 | −19.90133 |  | 0.0000 |
| VASP | r2scan+rvv10 | 600 | Li2O1 | 7.968 | 10 | −19.90801 | 0.002 | 0.0000 |
| VASP | r2scan+rvv10 | 600 | Li2O1 | 7.968 | 35 | −19.90823 | 0.003 | 0.0000 |
| VASP | r2scan+rvv10 (spin) | 500 | Li6P2 | 14.714 | 10 | −48.40952 |  | 0.0117 |
| VASP | r2scan+rvv10 | 600 | Li6P2 | 14.565 | 8 | −48.41711 | 0.006 | 0.0061 |
| VASP | r2scan+rvv10 | 600 | Li6P2 | 14.565 | 24 | −48.44381 | −0.128 | 0.0093 |
| VASP | r2scan+rvv10 (spin) | 500 | Li2Se1 | 17.959 | 10 | −26.54861 |  | 0.0000 |
| VASP | r2scan+rvv10 | 600 | Li2Se1 | 17.710 | 8 | −26.54874 | −0.004 | 0.0000 |
| VASP | r2scan+rvv10 | 600 | Li2Se1 | 17.710 | 20 | −26.55889 | −0.231 | 0.0000 |
| VASP | r2scan+rvv10 (spin) | 500 | V6N3 | 10.395 | 13 | −131.99504 |  | 0.1354 |
| VASP | r2scan+rvv10 | 600 | V6N3 | 10.278 | 18 | −132.08112 | 0.012 | 0.0158 |
| VASP | r2scan+rvv10 (spin) | 500 | V6N3 | 10.278 | 44 | −131.97020 |  | 0.0894 |
| VASP | r2scan+rvv10 | 500 | V6N3 | 10.278 | 44 | −131.97019 |  | 0.0892 |
| VASP | r2scan+rvv10 (spin) | 500 | V6N3 | 10.278 | 44 | −131.97019 |  | 0.0879 |
| VASP | r2scan+rvv10 (spin) | 500 | V6N3 | 10.278 | 100 | −131.97017 |  | 0.0893 |
| VASP | r2scan+rvv10 | 600 | V6N3 | 10.278 | 70 | −132.09812 | 0.024 | 0.0546 |
| VASP | r2scan+rvv10 (spin) | 500 | Yb2O1N1 | 13.621 | 16 | −94.37036 |  | 0.0505 |
| VASP | r2scan+rvv10 (spin) | 600 | Yb2O1N1 | 13.606 | 28 | −94.41515 | 0.042 | 0.0243 |
| VASP | r2scan+rvv10 | 500 | Yb2O1N1 | 13.606 | 58 | −94.23807 |  | 0.0633 |
| VASP | r2scan+rvv10 (spin) | 500 | Yb2O1N1 | 13.606 | 58 | −94.37664 |  | 0.0257 |
| VASP | r2scan+rvv10 (spin) | 500 | Yb2O1N1 | 13.606 | 58 | −94.35041 |  | 0.0167 |
| VASP | r2scan+rvv10 (spin) | 500 | Yb4O2N2 | 13.606 | 78 | −188.86091 |  | 0.0673 |
| VASP | r2scan+rvv10 (spin) | 500 | Yb4O2N2 | 13.606 | 30 | −188.74540 |  | 0.0222 |
| VASP | r2scan+rvv10 (spin) | 500 | Yb2O1N1 | 13.606 | 60 | −94.37665 |  | 0.0284 |
| VASP | r2scan+rvv10 (spin) | 500 | Yb4O2N2 | 13.606 | 30 | −188.70851 |  | 0.0359 |
| VASP | r2scan+rvv10 (spin) | 500 | Yb4O2N2 | 13.606 | 73 | −188.85776 |  | 0.0694 |
| VASP | r2scan+rvv10 (spin) | 500 | Yb4O2N2 | 13.606 | 73 | −188.85175 |  | 0.0774 |
| VASP | r2scan+rvv10 (spin) | 500 | Yb2O1N1 | 13.604 | 62 | −94.44273 |  | 0.0201 |
| VASP | r2scan+rvv10 (spin) | 500 | Yb2O1N1 | 13.606 | 28 | −94.37552 |  | 0.0247 |
| VASP | r2scan+rvv10 (spin) | 500 | Yb2O1N1 | 13.604 | 62 | −94.43351 |  | 0.1210 |
| VASP | r2scan+rvv10 (spin) | 500 | Yb2O1N1 | 13.604 | 62 | −94.43511 |  | 0.0195 |
| VASP | r2scan+rvv10 (spin) | 500 | Yb2O1N1 | 13.604 | 62 | −94.42609 |  | 0.1155 |
| VASP | r2scan+rvv10 (spin) | 600 | Yb4O2N2 | 13.606 | 126 | −188.94264 | 0.449 | 0.0654 |
| VASP | r2scan+rvv10 (spin) | 500 | Li16O8 | 7.962 | 12 | −159.20865 |  | 0.0279 |
| VASP | r2scan+rvv10 | 600 | Li16O8 | 7.965 | 8 | −159.26018 | −0.021 | 0.0316 |
| VASP | r2scan+rvv10 | 600 | Li16O8 | 7.965 | 27 | −159.26097 | −0.023 | 0.0314 |
| VASP | r2scan+rvv10 (spin) | 500 | V8N4 | 10.359 | 16 | −175.94950 |  | 0.0414 |
| VASP | r2scan+rvv10 | 600 | V8N4 | 10.261 | 20 | −176.12482 | 0.037 | 0.0078 |
| VASP | r2scan+rvv10 (spin) | 500 | V8N4 | 10.261 | 45 | −175.95465 |  | 0.0319 |
| VASP | r2scan+rvv10 | 500 | V8N4 | 10.261 | 45 | −175.95465 |  | 0.0325 |
| VASP | r2scan+rvv10 (spin) | 500 | V8N4 | 10.261 | 45 | −175.95463 |  | 0.0312 |
| VASP | r2scan+rvv10 (spin) | 500 | V8N4 | 10.261 | 45 | −175.94497 |  | 0.0391 |
| VASP | r2scan+rvv10 (spin) | 500 | V8N4 | 10.261 | 45 | −175.95441 |  | 0.0313 |
| VASP | r2scan+rvv10 (spin) | 500 | V8N4 | 10.261 | 45 | −175.95464 |  | 0.0330 |
| VASP | r2scan+rvv10 | 600 | V8N4 | 10.261 | 75 | −176.12330 | 0.067 | 0.0268 |
| VASP | r2scan+rvv10 (spin) | 500 | Yb3N1O2 | 13.555 | 19 | −141.48981 |  | 0.0178 |
| VASP | r2scan+rvv10 (spin) | 600 | Yb3N1O2 | 13.585 | 26 | −141.59059 | −0.087 | 0.0158 |
| VASP | r2scan+rvv10 | 500 | Yb3N1O2 | 13.585 | 65 | −141.39289 |  | 0.0779 |
| VASP | r2scan+rvv10 (spin) | 500 | Yb3N1O2 | 13.585 | 65 | −141.50635 |  | 0.0333 |
| VASP | r2scan+rvv10 (spin) | 500 | Yb3N1O2 | 13.585 | 65 | −141.49216 |  | 0.0434 |
| VASP | r2scan+rvv10 (spin) | 500 | Yb3N1O2 | 13.585 | 65 | −141.51645 |  | 0.0097 |
| VASP | r2scan+rvv10 (spin) | 500 | Yb6N2O4 | 13.585 | 67 | −283.02984 |  | 0.0083 |
| VASP | r2scan+rvv10 (spin) | 500 | Yb3N1O2 | 13.585 | 77 | −141.52838 |  | 0.0133 |
| VASP | r2scan+rvv10 (spin) | 500 | Yb6N2O4 | 13.585 | 45 | −283.04374 |  | 0.0094 |
| VASP | r2scan+rvv10 (spin) | 500 | Yb6N2O4 | 13.585 | 45 | −283.01206 |  | 0.0139 |
| VASP | r2scan+rvv10 (spin) | 500 | Yb6N2O4 | 13.585 | 58 | −282.99190 |  | 0.0215 |
| VASP | r2scan+rvv10 (spin) | 500 | Yb3N1O2 | 13.585 | 79 | −141.52833 |  | 0.0140 |
| VASP | r2scan+rvv10 (spin) | 600 | Yb3N1O2 | 13.585 | 98 | −141.58267 | 0.103 | 0.0095 |
| VASP | r2scan+rvv10 (spin) | 600 | Yb6N2O4 | 13.585 | 60 | −283.17783 | 0.193 | 0.0093 |
| VASP | r2scan+rvv10 (spin) | 500 | Yb3N2O1 | 13.608 | 19 | −141.56161 |  | 0.0628 |
| VASP | r2scan+rvv10 (spin) | 600 | Yb3N2O1 | 13.613 | 26 | −141.69084 | 0.158 | 0.0230 |
| VASP | r2scan+rvv10 | 500 | Yb3N2O1 | 13.613 | 65 | −141.19471 |  | 0.2628 |
| VASP | r2scan+rvv10 (spin) | 500 | Yb3N2O1 | 13.613 | 65 | −141.56045 |  | 0.0998 |
| VASP | r2scan+rvv10 (spin) | 500 | Yb3N2O1 | 13.613 | 65 | −141.62029 |  | 0.0216 |
| VASP | r2scan+rvv10 (spin) | 500 | Yb3N2O1 | 13.613 | 65 | −141.55053 |  | 0.1437 |
| VASP | r2scan+rvv10 (spin) | 500 | Yb6N4O2 | 13.613 | 58 | −283.20597 |  | 0.0325 |
| VASP | r2scan+rvv10 (spin) | 500 | Yb3N2O1 | 13.613 | 79 | −141.55810 |  | 0.0902 |
| VASP | r2scan+rvv10 (spin) | 500 | Yb6N4O2 | 13.613 | 67 | −283.23300 |  | 0.0331 |
| VASP | r2scan+rvv10 (spin) | 500 | Yb3N2O1 | 13.613 | 77 | −141.56008 |  | 0.0995 |
| VASP | r2scan+rvv10 (spin) | 500 | Yb6N4O2 | 13.613 | 67 | −283.22772 |  | 0.0363 |
| VASP | r2scan+rvv10 (spin) | 500 | Yb6N4O2 | 13.613 | 58 | −283.08035 |  | 0.1058 |
| VASP | r2scan+rvv10 (spin) | 600 | Yb3N2O1 | 13.648 | 26 | −141.67917 | −0.067 | 0.0019 |
| VASP | r2scan+rvv10 (spin) | 600 | Yb6N4O2 | 13.632 | 18 | −283.32675 | 0.100 | 0.0039 |
| VASP | r2scan+rvv10 (spin) | 600 | Yb3N2O1 | 13.648 | 110 | −141.67852 | 0.114 | 0.0004 |
| VASP | r2scan+rvv10 (spin) | 600 | Yb6N4O2 | 13.632 | 86 | −283.32513 | 0.153 | 0.0077 |
